# The study of a defect in HSE06 for S44: KSe5Br3N4O3

Its self-consistent runs, the preliminary ones and those for corrections included. Energies and band edges depend on the cutoff and k-points, and different programs and functionals share no zero. A gap that is reported also takes in k-points off these meshes
| Program | Functional | Cutoff (eV) | Cell | Å³/atom | k-points | Energy (eV) | Band edges on its mesh (eV) | Pressure (GPa) | Largest force (eV/Å) |
| --- | --- | --- | --- | --- | --- | --- | --- | --- | --- |
| Our DFT code | r2scan+rvv10 | 500 | K2N8Se10Br6O6 | 25.640 | 7 | −81084.70952 | 2.3030 3.7221 | −0.255 | 0.6046 |
| Our DFT code | r2scan+rvv10 | 500 | K2N8Se10Br6O6 | 25.489 | 7 | −81084.72332 | 2.3540 3.7709 | 0.000 | 0.0011 |
| Our DFT code | r2scan+rvv10 | 500 | K2N8Se10Br6O6 | 25.489 | 31 | −81084.72351 | 2.3565 3.7662 | 0.000 | 0.0013 |
| Our DFT code | r2scan (the frozen core as stored) | 500 | K2N8Se10Br6O6 | 25.489 | 7 | −81111.84038 | 2.3623 3.7855 | 0.557 | 0.1230 |
| Our DFT code | r2scan (the frozen core as stored) | 500 | K2N8Se10Br6O6 | 25.489 | 31 | −81111.84056 | 2.3647 3.7811 | 0.557 | 0.1230 |
| Our DFT code | r2scan (the frozen core as stored) | 500 | K2N8Se10Br6O6 | 25.489 | 31 | −81111.84056 | 2.3647 3.7811 |  |  |
| Our DFT code | hse06 (the frozen core as stored) | 500 | K2N8Se10Br6O6 | 25.489 | 4 | −80963.25319 | 1.9891 4.1091 |  |  |
| Our DFT code | r2scan (the frozen core as stored) | 500 | K2N8Se10Br6O6 | 25.489 | 16 | −81111.84057 | 2.3647 3.7811 | 0.557 | 0.1230 |
| VASP | r2scan | 420 | K2N8Se10Br6O6 | 25.489 | 16 | −356.99816 |  | 0.543 | 2.8224 |
| VASP | r2scan+rvv10 | 420 | K2N8Se10Br6O6 | 25.489 | 16 | −350.87515 |  | 0.026 | 2.9034 |
| Our DFT code | r2scan | 500 | K2N8Se10Br6O6 | 25.489 | 7 | −81111.80367 | 2.3657 3.7901 | 0.585 | 0.0870 |
| Our DFT code | r2scan | 500 | K2N8Se10Br6O6 | 25.489 | 31 | −81111.80385 | 2.3681 3.7857 | 0.585 | 0.0870 |
| Our DFT code | r2scan | 500 | K2N8Se10Br6O6 | 25.489 | 7 | −81111.80367 | 2.3657 3.7901 |  |  |
| Our DFT code | r2scan | 500 | K2N8Se10Br6O6 | 25.489 | 16 | −81111.80381 | 2.3682 3.7857 |  |  |

Its other runs
| Program | Run | Functional | Cutoff or basis | Atoms | k-mesh | Charge | Energy (eV) | Levels round the gap (eV) |
| --- | --- | --- | --- | --- | --- | --- | --- | --- |
| VASP | supercell | pbesol | 420 eV | 64 | one point |  | −327.95372 | −0.230 −0.137 0.934 1.093 |
| VASP | supercell | pbesol | 420 eV | 63 | one point | -1 | −323.17259 | −0.311 −0.226 0.860 1.036 |
| VASP | supercell | pbesol | 420 eV | 63 | one point | -1 | −323.17787 | −0.303 −0.216 0.905 1.131 |
| VASP | supercell | pbesol | 420 eV | 63 | one point | -1 | −323.18183 | −0.306 −0.222 0.897 1.143 |
| VASP | supercell | pbesol | 420 eV | 63 | one point | -1 | −322.93165 | −0.246 −0.059 1.094 1.273 |
| VASP | supercell | pbesol | 420 eV | 63 | one point | +1 | −322.81800 | −0.581 −0.287 0.163 0.875 |
| VASP | supercell | pbesol | 420 eV | 63 | one point | +1 | −322.75253 | −0.624 −0.360 0.075 0.888 |
| VASP | supercell | pbesol | 420 eV | 63 | one point | +1 | −321.08301 | −0.291 −0.207 0.920 1.123 |
| VASP | supercell | pbesol | 420 eV | 63 | one point | -3 | −322.10413 | 0.051 0.343 1.105 1.436 |
| VASP | supercell | pbesol | 420 eV | 63 | one point | -3 | −322.10708 | 0.049 0.338 1.097 1.430 |
| VASP | supercell | pbesol | 420 eV | 63 | one point | -3 | −319.42177 | 0.117 0.364 1.044 1.283 |
| VASP | supercell | pbesol | 420 eV | 63 | one point | -2 | −322.54604 | −0.124 0.340 1.094 1.463; −0.249 −0.098 0.641 1.116 |
| VASP | supercell | pbesol | 420 eV | 63 | one point | -2 | −322.55091 | −0.126 0.324 1.087 1.465; −0.240 −0.101 0.629 1.108 |
| VASP | supercell | pbesol | 420 eV | 63 | one point |  | −322.95901 | −0.444 −0.336 0.895 1.113; −0.537 −0.373 −0.204 0.902 |
| VASP | supercell | pbesol | 420 eV | 63 | one point |  | −322.96104 | −0.441 −0.337 0.886 1.106; −0.537 −0.365 −0.206 0.893 |
| VASP | supercell | r2scan+rvv10 | 420 eV | 64 | one point |  | −702.06790 | −0.565 −0.495 1.019 1.156 |
| VASP | supercell | r2scan+rvv10 | 420 eV | 63 | one point | -1 | −692.25209 | −0.690 −0.614 0.974 1.202 |
| VASP | supercell | r2scan+rvv10 | 420 eV | 63 | one point | -2 | −691.69200 | −0.516 0.033 1.145 1.417; −0.624 −0.482 0.717 1.173 |
